# Searches of neighbouring compositions: GdHoScSnBr11

DFT here is VASP in r²SCAN+rVV10. “The potential” is a learned interatomic potential.

Ho3SnBr11, as DFT relaxed it:
P-1; a 6.734, b 8.130, c 18.279, α 83.7, β 81.6, γ 72.5
Ho 2i 0.637 0.182 0.639
Ho 2i 0.362 0.321 0.362
Ho 2i 0.525 0.400 0.884
Sn 2i 0.511 0.101 0.112
Br 2i 0.274 0.437 0.032
Br 2i 0.502 0.239 0.500
Br 2i 0.229 0.414 0.224
Br 2i 0.360 0.987 0.689
Br 2i 0.218 0.246 0.868
Br 2i 0.078 0.130 0.401
Br 2i 0.786 0.288 0.138
Br 2i 0.917 0.372 0.588
Br 2i 0.267 0.909 0.032
Br 2i 0.228 0.859 0.223
Br 2i 0.347 0.493 0.679
Ho has 6 or 7 Br at 2.76–2.97 Å; Sn has 6 Br at 2.84–3.37 Å (uncounted ones from 3.44).

The relaxation of Ho3SnBr11 on the coarser k-mesh, printed by the script:
step   energy/eV  volume/Å³  force/(eV/Å)  pressure/GPa  cycles
   1  -587.29047    939.431        0.1195         0.169      16
   2  -587.27716    958.316        0.1166        -0.186      10
   3  -587.31333    941.744        0.0116         0.027      11

VASP's OSZICAR for Ho3SnBr11, on the final 4×3×2 k-mesh:
       N       E                     dE             d eps       ncg     rms          rms(c)
DAV:   1    -0.587509687470E+03   -0.58751E+03   -0.79931E+00  8248   0.133E+01    0.334E+00
DAV:   2    -0.587350919293E+03    0.15877E+00   -0.48530E-01  8336   0.432E+00    0.168E+00
DAV:   3    -0.587345148604E+03    0.57707E-02   -0.25123E-01  8568   0.176E+00    0.154E+00
DAV:   4    -0.587346113508E+03   -0.96490E-03   -0.14136E-02  8120   0.796E-01    0.192E+00
DAV:   5    -0.587349219826E+03   -0.31063E-02   -0.21386E-02  8168   0.523E-01    0.983E-01
DAV:   6    -0.587348053997E+03    0.11658E-02   -0.63599E-03  7992   0.325E-01    0.527E-01
DAV:   7    -0.587348043753E+03    0.10245E-04   -0.57640E-04  8312   0.124E-01    0.516E-01
DAV:   8    -0.587347888463E+03    0.15529E-03   -0.13655E-04  6680   0.458E-02    0.353E-01
DAV:   9    -0.587347847864E+03    0.40599E-04   -0.37672E-05  4880   0.315E-02    0.258E-01
DAV:  10    -0.587347845764E+03    0.21003E-05   -0.98982E-06  3560   0.315E-02
   1 F= -.58734785E+03 E0= -.58734785E+03  d E =-.511852E-14

GdHo2SnBr11, as DFT relaxed it:
Cm; a 12.907, b 3.961, c 17.129, α 90.0, β 99.1, γ 90.0
Gd 2a 0.078 0.500 0.899
Ho 2a 0.428 0.000 0.365
Ho 2a 0.016 0.000 0.631
Sn 2a 0.390 0.500 0.114
Br 2a 0.383 0.000 0.539
Br 2a 0.215 0.000 0.989
Br 2a 0.062 0.000 0.458
Br 2a 0.168 0.500 0.624
Br 2a 0.044 0.500 0.083
Br 2a 0.422 0.500 0.907
Br 2a 0.278 0.500 0.375
Br 2a 0.434 0.000 0.733
Br 2a 0.293 0.000 0.208
Br 2a 0.156 0.000 0.793
Br 2a 0.022 0.000 0.266
Gd has 8 Br at 2.85–3.25 Å; Ho has 8 Br at 2.79–3.13 Å; Sn has 5 Br at 2.87–2.95 Å.

The relaxation of GdHo2SnBr11 on the coarser k-mesh, printed by the script:
step   energy/eV  volume/Å³  force/(eV/Å)  pressure/GPa  cycles
   1   -301.2587    426.941        0.0936         0.524      25
   2  -301.26223    435.518        0.0938         0.059      19
   3  -301.27518    432.294        0.0122          0.02      17

VASP's OSZICAR for GdHo2SnBr11, on the final 6×4×2 k-mesh:
       N       E                     dE             d eps       ncg     rms          rms(c)
DAV:   1     0.142390662444E+04    0.14239E+04   -0.52430E+04 13292   0.455E+03
DAV:   2     0.750443974456E+02   -0.13489E+04   -0.12740E+04 14432   0.111E+03
DAV:   3    -0.274584478601E+03   -0.34963E+03   -0.32380E+03 17184   0.289E+02
DAV:   4    -0.319608148738E+03   -0.45024E+02   -0.43958E+02 17408   0.105E+02
DAV:   5    -0.322604350623E+03   -0.29962E+01   -0.29424E+01 16760   0.287E+01
DAV:   6    -0.322911813396E+03   -0.30746E+00   -0.30345E+00 16632   0.817E+00    0.727E+01
DAV:   7    -0.300628358110E+03    0.22283E+02   -0.14095E+01 14688   0.402E+01    0.478E+01
DAV:   8    -0.301203209484E+03   -0.57485E+00   -0.24163E+00 16584   0.174E+01    0.545E+01
DAV:   9    -0.301232710608E+03   -0.29501E-01   -0.53029E-01 15196   0.443E+00    0.757E+01
DAV:  10    -0.301150488566E+03    0.82222E-01   -0.25484E+00 15160   0.160E+01    0.313E+01
DAV:  11    -0.301253078748E+03   -0.10259E+00   -0.61009E-01 15892   0.362E+00    0.374E+01
DAV:  12    -0.301284266274E+03   -0.31188E-01   -0.10670E-01 15484   0.280E+00    0.159E+01
DAV:  13    -0.301280534444E+03    0.37318E-02   -0.31551E-02 17072   0.904E-01    0.116E+01
DAV:  14    -0.301276939930E+03    0.35945E-02   -0.17804E-02 16752   0.760E-01    0.703E+00
DAV:  15    -0.301276836782E+03    0.10315E-03   -0.77433E-03 16896   0.348E-01    0.416E+00
DAV:  16    -0.301277180965E+03   -0.34418E-03   -0.29453E-03 16800   0.228E-01    0.148E+00
DAV:  17    -0.301277323124E+03   -0.14216E-03   -0.13882E-03 16896   0.134E-01    0.383E-01
DAV:  18    -0.301277386041E+03   -0.62917E-04   -0.60617E-04 16464   0.866E-02    0.217E-01
DAV:  19    -0.301277423291E+03   -0.37250E-04   -0.31838E-04 14516   0.479E-02    0.166E-01
DAV:  20    -0.301277446195E+03   -0.22904E-04   -0.15978E-04 11024   0.441E-02    0.395E-02
DAV:  21    -0.301277460374E+03   -0.14179E-04   -0.88513E-05  9156   0.316E-02    0.440E-02
DAV:  22    -0.301277464787E+03   -0.44130E-05   -0.48431E-05  7904   0.328E-02    0.340E-02
DAV:  23    -0.301277467380E+03   -0.25931E-05   -0.25865E-05  7440   0.234E-02
   1 F= -.30127747E+03 E0= -.30127747E+03  d E =-.515788E-41  mag=     7.0000

Ho2ScSnBr11, as DFT relaxed it:
P1; a 7.026, b 7.410, c 22.085, α 89.8, β 82.3, γ 62.5
Ho 0.831 0.013 0.451
Ho 0.059 0.333 0.707
Ho 0.014 0.795 0.273
Ho 0.480 0.425 0.805
Sc 0.479 0.551 0.986
Sc 0.245 0.118 0.534
Sn 0.111 0.231 0.974
Sn 0.609 0.679 0.183
Br 0.169 0.483 0.050
Br 0.750 0.294 0.056
Br 0.615 0.209 0.910
Br 0.257 0.005 0.246
Br 0.031 0.902 0.556
Br 0.799 0.600 0.930
Br 0.458 0.335 0.515
Br 0.911 0.446 0.597
Br 0.783 0.572 0.290
Br 0.401 0.003 0.640
Br 0.236 0.738 0.898
Br 0.344 0.879 0.056
Br 0.825 0.935 0.171
Br 0.271 0.570 0.704
Br 0.674 0.134 0.343
Br 0.835 0.108 0.738
Br 0.169 0.679 0.385
Br 0.690 0.655 0.770
Br 0.361 0.459 0.214
Br 0.248 0.201 0.812
Br 0.591 0.800 0.477
Br 0.059 0.238 0.435
Ho has 6 Br at 2.71–2.83 Å; Sc has 6 Br at 2.58–2.74 Å; Sn has 4 Br at 2.72–3.09 Å.

The relaxation of Ho2ScSnBr11 on the coarser k-mesh, printed by the script:
step   energy/eV  volume/Å³  force/(eV/Å)  pressure/GPa  cycles
   1  -547.76786   1005.452        0.1396          0.27      11
   2  -547.75886   1025.689         0.137          0.02      12
   3  -547.78331   1008.402        0.0194         0.015      11

VASP's OSZICAR for Ho2ScSnBr11, on the final 4×4×1 k-mesh:
       N       E                     dE             d eps       ncg     rms          rms(c)
DAV:   1    -0.547896806088E+03   -0.54790E+03   -0.62955E+00  5600   0.144E+01    0.277E+00
DAV:   2    -0.547792102215E+03    0.10470E+00   -0.69561E-01  6200   0.667E+00    0.173E+00
DAV:   3    -0.547800975241E+03   -0.88730E-02   -0.17355E-01  6136   0.194E+00    0.112E+00
DAV:   4    -0.547807757918E+03   -0.67827E-02   -0.42563E-02  6168   0.169E+00    0.312E-01
DAV:   5    -0.547805213738E+03    0.25442E-02   -0.13842E-02  6088   0.931E-01    0.111E-01
DAV:   6    -0.547804911172E+03    0.30257E-03   -0.23584E-03  6224   0.286E-01    0.811E-02
DAV:   7    -0.547804698177E+03    0.21299E-03   -0.89038E-04  5552   0.131E-01    0.521E-02
DAV:   8    -0.547804777327E+03   -0.79150E-04   -0.13552E-04  5536   0.856E-02    0.153E-02
DAV:   9    -0.547804739343E+03    0.37984E-04   -0.13266E-05  2992   0.290E-02    0.514E-03
DAV:  10    -0.547804716633E+03    0.22710E-04   -0.44363E-06  2688   0.303E-02    0.281E-03
DAV:  11    -0.547804718519E+03   -0.18860E-05   -0.23842E-06  2640   0.245E-02
   1 F= -.54780472E+03 E0= -.54780472E+03  d E =-.220208E-35

The lowest states of the two searches for GdHo2SnBr11, in the potential:
group  atoms  Å³/atom  meV/atom
Cm        15    28.46       0.0
P1        30    28.43       0.3
Pm        30    28.45       0.5
Cm        30    28.44       0.6
Pm        30    28.45       0.8
Cm        30    28.45       0.9
P1        30    31.23      11.3
P1        30    31.25      12.4
P1        15    31.24      12.6
Pm        15    31.25      12.6
P1        30    33.48      16.2
P1        30    31.20      16.2

The lowest of them:
Cm; a 12.804, b 3.987, c 16.935, α 90.0, β 99.0, γ 90.0
Gd 2a 0.422 0.000 0.100
Ho 2a 0.072 0.500 0.635
Ho 2a 0.484 0.500 0.368
Sn 2a 0.110 0.000 0.887
Br 2a 0.117 0.500 0.461
Br 2a 0.285 0.500 0.010
Br 2a 0.438 0.500 0.542
Br 2a 0.332 0.000 0.376
Br 2a 0.457 0.000 0.918
Br 2a 0.079 0.000 0.092
Br 2a 0.222 0.000 0.626
Br 2a 0.066 0.500 0.266
Br 2a 0.206 0.500 0.793
Br 2a 0.345 0.500 0.206
Br 2a 0.478 0.500 0.735
Gd has 8 Br at 2.85–3.18 Å; Ho has 8 Br at 2.79–3.09 Å; Sn has 5 Br at 2.85–2.94 Å.

The lowest states of the two searches for GdSc2SnBr11, in the potential:
group  atoms  Å³/atom  meV/atom
P1        30    33.48       0.0
P1        30    33.58       0.0
P1        30    33.59       0.9
P1        30    33.80       0.9
P1        30    33.77       1.5
P-1       30    33.88       2.9
P1        15    31.60       6.5
P1        15    31.54      10.8
P1        15    32.39      14.7
P1        15    32.27      14.7
P1        15    32.79      15.2
P1        30    32.30      16.0

The lowest of them:
P1; a 6.783, b 12.162, c 12.900, α 75.0, β 79.4, γ 81.5
Gd 0.687 0.251 0.319
Gd 0.549 0.722 0.690
Sc 0.947 0.058 0.108
Sc 0.082 0.544 0.736
Sc 0.161 0.216 0.822
Sc 0.469 0.063 0.610
Sn 0.101 0.722 0.221
Sn 0.684 0.592 0.162
Br 0.447 0.655 0.330
Br 0.935 0.691 0.569
Br 0.123 0.921 0.270
Br 0.851 0.429 0.354
Br 0.861 0.878 0.060
Br 0.439 0.545 0.617
Br 0.469 0.419 0.169
Br 0.048 0.227 0.177
Br 0.803 0.202 0.941
Br 0.304 0.065 0.982
Br 0.593 0.080 0.227
Br 0.723 0.559 0.859
Br 0.385 0.739 0.047
Br 0.631 0.905 0.764
Br 0.163 0.710 0.814
Br 0.402 0.898 0.525
Br 0.228 0.389 0.896
Br 0.998 0.374 0.668
Br 0.525 0.219 0.707
Br 0.314 0.222 0.456
Br 0.828 0.083 0.493
Br 0.107 0.056 0.729
Gd has 6 Br at 2.76–2.86 Å; Sc has 6 Br at 2.59–2.67 Å; Sn has 4 Br at 2.66–3.02 Å.

The lowest states of the two searches for Ho2ScSnBr11, in the potential:
group  atoms  Å³/atom  meV/atom
P1        30    33.52       0.0
P1        30    33.47       0.6
P1        30    33.62       1.7
P1        30    33.55       1.8
P1        30    33.49       2.4
P1        30    33.60       2.4
P1        15    32.18      14.2
P1        30    32.43      16.4
P1        15    33.16      16.5
P1        30    32.44      16.6
P1        30    32.42      16.7
P1        30    32.41      17.0

The lowest of them:
P1; a 7.028, b 7.391, c 22.064, α 89.7, β 82.5, γ 62.5
Ho 0.831 0.012 0.451
Ho 0.060 0.333 0.706
Ho 0.015 0.794 0.272
Ho 0.481 0.425 0.806
Sc 0.478 0.551 0.986
Sc 0.245 0.118 0.534
Sn 0.104 0.233 0.974
Sn 0.606 0.684 0.183
Br 0.177 0.471 0.050
Br 0.751 0.299 0.057
Br 0.620 0.209 0.911
Br 0.258 0.005 0.246
Br 0.034 0.901 0.556
Br 0.795 0.605 0.931
Br 0.457 0.334 0.514
Br 0.914 0.446 0.596
Br 0.784 0.571 0.288
Br 0.401 0.003 0.639
Br 0.234 0.736 0.899
Br 0.335 0.878 0.056
Br 0.825 0.935 0.171
Br 0.269 0.573 0.705
Br 0.676 0.134 0.342
Br 0.835 0.110 0.738
Br 0.167 0.677 0.385
Br 0.692 0.654 0.770
Br 0.364 0.460 0.214
Br 0.250 0.199 0.813
Br 0.589 0.801 0.477
Br 0.059 0.238 0.435
Ho has 6 Br at 2.71–2.82 Å; Sc has 6 Br at 2.56–2.72 Å; Sn has 4 Br at 2.70–3.09 Å.

The lowest of them:
P1; a 6.672, b 7.967, c 17.834, α 95.8, β 95.8, γ 107.2
Gd 0.801 0.292 0.129
Gd 0.731 0.467 0.870
Gd 0.802 0.792 0.128
Gd 0.731 0.967 0.871
Sc 0.586 0.634 0.641
Sc 0.946 0.137 0.358
Sn 0.595 0.121 0.622
Sn 0.932 0.624 0.378
Br 0.210 0.978 0.409
Br 0.045 0.295 0.868
Br 0.313 0.321 0.597
Br 0.485 0.960 0.124
Br 0.673 0.276 0.284
Br 0.452 0.626 0.782
Br 0.062 0.634 0.223
Br 0.857 0.481 0.705
Br 0.550 0.690 0.967
Br 0.742 0.718 0.523
Br 0.983 0.068 0.032
Br 0.247 0.443 0.386
Br 0.048 0.795 0.875
Br 0.290 0.779 0.608
Br 0.487 0.467 0.131
Br 0.674 0.821 0.297
Br 0.467 0.132 0.777
Br 0.079 0.126 0.217
Br 0.859 0.944 0.714
Br 0.546 0.195 0.965
Br 0.787 0.215 0.474
Br 0.986 0.565 0.034
Gd has 8 Br at 2.82–3.22 Å; Sc has 6 Br at 2.52–2.75 Å; Sn has 6 Br at 2.83–3.12 Å.

The lowest of them:
P1; a 6.708, b 7.980, c 17.298, α 96.6, β 99.9, γ 107.3
Gd 0.730 0.405 0.901
Gd 0.588 0.552 0.633
Gd 0.730 0.906 0.901
Gd 0.492 0.712 0.366
Ho 0.495 0.212 0.365
Ho 0.585 0.053 0.633
Sn 0.316 0.855 0.113
Sn 0.320 0.356 0.114
Br 0.762 0.319 0.540
Br 0.546 0.631 0.990
Br 0.320 0.438 0.460
Br 0.272 0.219 0.627
Br 0.980 0.013 0.082
Br 0.051 0.238 0.910
Br 0.806 0.045 0.374
Br 0.854 0.392 0.736
Br 0.604 0.201 0.207
Br 0.471 0.565 0.795
Br 0.205 0.362 0.265
Br 0.759 0.826 0.539
Br 0.546 0.132 0.991
Br 0.318 0.946 0.459
Br 0.271 0.725 0.625
Br 0.981 0.514 0.083
Br 0.051 0.737 0.908
Br 0.807 0.541 0.375
Br 0.853 0.898 0.735
Br 0.603 0.700 0.207
Br 0.470 0.063 0.795
Br 0.205 0.868 0.265
Gd has 8 Br at 2.83–3.19 Å; Ho has 8 Br at 2.78–3.11 Å; Sn has 5 Br at 2.85–2.95 Å.

The lowest states of the two searches for HoSc2SnBr11, in the potential:
group  atoms  Å³/atom  meV/atom
P1        30    32.12       0.0
P1        30    31.97       0.1
P21       30    31.95       0.9
P1        30    31.80       1.0
P1        30    31.86       1.3
P1        30    31.90       2.0
P1        30    31.93      10.1
P1        30    31.90      10.2
P1        30    31.92      10.2
P1        15    31.98      10.5
P1        30    32.53      11.5
P1        30    32.52      11.6

The lowest of them:
P1; a 9.206, b 9.799, c 12.084, α 80.8, β 87.1, γ 63.6
Ho 0.239 0.134 0.895
Ho 0.050 0.485 0.070
Sc 0.548 0.483 0.564
Sc 0.133 0.816 0.481
Sc 0.864 0.830 0.239
Sc 0.963 0.152 0.646
Sn 0.506 0.235 0.298
Sn 0.602 0.723 0.835
Br 0.665 0.183 0.614
Br 0.157 0.170 0.117
Br 0.034 0.116 0.434
Br 0.118 0.456 0.847
Br 0.432 0.783 0.510
Br 0.555 0.048 0.897
Br 0.251 0.513 0.542
Br 0.977 0.523 0.289
Br 0.838 0.842 0.458
Br 0.372 0.429 0.104
Br 0.322 0.819 0.943
Br 0.505 0.507 0.779
Br 0.921 0.172 0.858
Br 0.845 0.455 0.586
Br 0.733 0.530 0.029
Br 0.062 0.852 0.692
Br 0.572 0.894 0.226
Br 0.594 0.456 0.347
Br 0.946 0.798 0.028
Br 0.171 0.794 0.270
Br 0.785 0.132 0.188
Br 0.258 0.128 0.665
Ho has 6 Br at 2.65–2.83 Å; Sc has 6 Br at 2.49–2.72 Å; Sn has 3 Br at 2.67–2.82 Å.

The lowest states of the two searches for Ho3SnBr11, in the potential:
group  atoms  Å³/atom  meV/atom
P-1       30    31.31       0.0
P-1       30    31.32       0.4
P1        30    33.52       0.5
P21       30    33.02       4.7
Cm        30    28.32       5.5
P1        15    32.74       6.6
P1        30    32.66       7.0
P1        30    31.98       7.1
Cm        30    29.16      17.4
P-1       30    31.28      17.4
Cm        30    29.16      17.6
P1        30    33.91      17.9

The lowest of them:
P-1; a 6.690, b 8.207, c 18.196, α 83.5, β 81.6, γ 72.4
Ho 2i 0.639 0.182 0.640
Ho 2i 0.364 0.321 0.361
Ho 2i 0.525 0.399 0.885
Sn 2i 0.513 0.101 0.112
Br 2i 0.274 0.437 0.032
Br 2i 0.502 0.236 0.500
Br 2i 0.228 0.417 0.223
Br 2i 0.362 0.987 0.690
Br 2i 0.219 0.243 0.869
Br 2i 0.077 0.130 0.399
Br 2i 0.784 0.288 0.138
Br 2i 0.915 0.374 0.589
Br 2i 0.269 0.909 0.031
Br 2i 0.227 0.857 0.221
Br 2i 0.349 0.491 0.680
Ho has 6 or 7 Br at 2.75–2.96 Å; Sn has 5 Br at 2.80–3.18 Å.
